# Phonons of VPO5 in DFT: YbVPSe2NO13

Calculated with VASP (r²SCAN+rVV10) and phonopy.

## The displacements

| Run | Atom | Displacement (Å) | Energy above the undisplaced cell (meV) | Restoring force over displacement (eV/Å²) | Electronic steps |
| --- | --- | --- | --- | --- | --- |
| 1 | V 1 | −0.0138 0.0068 0.0128 | 6.14 | 30.999 | 14 |
| 2 | V 1 | −0.0078 0.0134 −0.0126 | 7.62 | 37.996 | 14 |
| 3 | V 1 | −0.0078 −0.0134 −0.0126 | 10.89 | 55.075 | 14 |
| 4 | V 7 | −0.0138 0.0068 0.0128 | 5.38 | 26.949 | 14 |
| 5 | V 7 | −0.0078 0.0134 −0.0126 | 10.91 | 55.097 | 14 |
| 6 | V 7 | −0.0078 −0.0134 −0.0126 | 7.62 | 38.126 | 14 |
| 7 | P 13 | −0.0138 0.0068 0.0128 | 12.08 | 59.825 | 14 |
| 8 | P 13 | −0.0078 0.0134 −0.0126 | 11.89 | 60.525 | 14 |
| 9 | P 13 | −0.0078 −0.0134 −0.0126 | 10.58 | 51.967 | 14 |
| 10 | P 19 | −0.0138 0.0068 0.0128 | 12.57 | 63.507 | 14 |
| 11 | P 19 | −0.0078 0.0134 −0.0126 | 10.59 | 52.114 | 14 |
| 12 | P 19 | −0.0078 −0.0134 −0.0126 | 11.87 | 60.411 | 14 |
| 13 | O 25 | −0.0138 0.0068 0.0128 | 2.69 | 13.407 | 14 |
| 14 | O 25 | −0.0078 0.0134 −0.0126 | 2.49 | 12.576 | 14 |
| 15 | O 25 | −0.0078 −0.0134 −0.0126 | 9.27 | 47.088 | 14 |
| 16 | O 31 | −0.0138 0.0068 0.0128 | 1.54 | 7.778 | 14 |
| 17 | O 31 | −0.0078 0.0134 −0.0126 | 9.68 | 47.641 | 14 |
| 18 | O 31 | −0.0078 −0.0134 −0.0126 | 1.90 | 9.376 | 14 |
| 19 | O 37 | −0.0138 0.0068 0.0128 | 2.72 | 13.598 | 14 |
| 20 | O 37 | −0.0078 0.0134 −0.0126 | 1.90 | 9.412 | 14 |
| 21 | O 37 | −0.0078 −0.0134 −0.0126 | 9.67 | 47.626 | 14 |
| 22 | O 43 | −0.0138 0.0068 0.0128 | 1.76 | 8.719 | 14 |
| 23 | O 43 | −0.0078 0.0134 −0.0126 | 9.27 | 47.119 | 14 |
| 24 | O 43 | −0.0078 −0.0134 −0.0126 | 2.50 | 12.557 | 14 |
| 25 | O 49 | −0.0138 0.0068 0.0128 | 9.03 | 44.552 | 14 |
| 26 | O 49 | −0.0078 0.0134 −0.0126 | 2.66 | 13.224 | 14 |
| 27 | O 49 | −0.0078 −0.0134 −0.0126 | 2.51 | 12.401 | 14 |
| 28 | O 55 | −0.0138 0.0068 0.0128 | 5.32 | 26.394 | 14 |
| 29 | O 55 | −0.0078 0.0134 −0.0126 | 2.25 | 11.085 | 14 |
| 30 | O 55 | −0.0078 −0.0134 −0.0126 | 2.97 | 14.776 | 14 |
| 31 | O 61 | −0.0138 0.0068 0.0128 | 9.96 | 50.265 | 14 |
| 32 | O 61 | −0.0078 0.0134 −0.0126 | 2.97 | 14.772 | 14 |
| 33 | O 61 | −0.0078 −0.0134 −0.0126 | 2.24 | 11.130 | 14 |
| 34 | O 67 | −0.0138 0.0068 0.0128 | 5.35 | 26.818 | 14 |
| 35 | O 67 | −0.0078 0.0134 −0.0126 | 2.50 | 12.372 | 14 |
| 36 | O 67 | −0.0078 −0.0134 −0.0126 | 2.66 | 13.218 | 14 |
| 37 | O 73 | −0.0138 0.0068 0.0128 | 1.74 | 8.606 | 14 |
| 38 | O 73 | −0.0078 0.0134 −0.0126 | 3.04 | 15.490 | 14 |
| 39 | O 73 | −0.0078 −0.0134 −0.0126 | 8.23 | 40.832 | 14 |
| 40 | O 79 | −0.0138 0.0068 0.0128 | 1.04 | 5.145 | 14 |
| 41 | O 79 | −0.0078 0.0134 −0.0126 | 8.23 | 40.814 | 40 |
| 42 | O 79 | −0.0078 −0.0134 −0.0126 | 3.03 | 15.457 | 14 |
| 43 | V 1 | 0.0138 −0.0068 −0.0128 | 6.14 | 30.454 | 14 |
| 44 | V 1 | 0.0078 −0.0134 0.0126 | 7.61 | 38.295 | 14 |
| 45 | V 1 | 0.0078 0.0134 0.0126 | 10.28 | 50.994 | 14 |
| 46 | V 7 | 0.0138 −0.0068 −0.0128 | 5.38 | 26.866 | 14 |
| 47 | V 7 | 0.0078 −0.0134 0.0126 | 10.27 | 50.993 | 14 |
| 48 | V 7 | 0.0078 0.0134 0.0126 | 7.63 | 38.232 | 14 |
| 49 | P 13 | 0.0138 −0.0068 −0.0128 | 12.66 | 63.863 | 14 |
| 50 | P 13 | 0.0078 −0.0134 0.0126 | 11.24 | 55.182 | 14 |
| 51 | P 13 | 0.0078 0.0134 0.0126 | 11.24 | 57.165 | 14 |
| 52 | P 19 | 0.0138 −0.0068 −0.0128 | 11.96 | 59.212 | 14 |
| 53 | P 19 | 0.0078 −0.0134 0.0126 | 11.27 | 57.246 | 14 |
| 54 | P 19 | 0.0078 0.0134 0.0126 | 11.22 | 55.079 | 14 |
| 55 | O 25 | 0.0138 −0.0068 −0.0128 | 2.68 | 13.383 | 14 |
| 56 | O 25 | 0.0078 −0.0134 0.0126 | 2.52 | 12.482 | 14 |
| 57 | O 25 | 0.0078 0.0134 0.0126 | 8.73 | 42.882 | 14 |
| 58 | O 31 | 0.0138 −0.0068 −0.0128 | 1.57 | 7.792 | 14 |
| 59 | O 31 | 0.0078 −0.0134 0.0126 | 10.18 | 51.727 | 14 |
| 60 | O 31 | 0.0078 0.0134 0.0126 | 1.83 | 9.260 | 14 |
| 61 | O 37 | 0.0138 −0.0068 −0.0128 | 2.74 | 13.684 | 14 |
| 62 | O 37 | 0.0078 −0.0134 0.0126 | 1.84 | 9.235 | 14 |
| 63 | O 37 | 0.0078 0.0134 0.0126 | 10.18 | 51.633 | 14 |
| 64 | O 43 | 0.0138 −0.0068 −0.0128 | 1.73 | 8.707 | 14 |
| 65 | O 43 | 0.0078 −0.0134 0.0126 | 8.74 | 42.939 | 14 |
| 66 | O 43 | 0.0078 0.0134 0.0126 | 2.52 | 12.529 | 14 |
| 67 | O 49 | 0.0138 −0.0068 −0.0128 | 9.58 | 48.487 | 14 |
| 68 | O 49 | 0.0078 −0.0134 0.0126 | 2.66 | 13.359 | 14 |
| 69 | O 49 | 0.0078 0.0134 0.0126 | 2.47 | 12.464 | 14 |
| 70 | O 55 | 0.0138 −0.0068 −0.0128 | 5.33 | 26.772 | 14 |
| 71 | O 55 | 0.0078 −0.0134 0.0126 | 2.19 | 11.103 | 14 |
| 72 | O 55 | 0.0078 0.0134 0.0126 | 2.92 | 14.626 | 14 |
| 73 | O 61 | 0.0138 −0.0068 −0.0128 | 9.46 | 46.901 | 14 |
| 74 | O 61 | 0.0078 −0.0134 0.0126 | 2.91 | 14.617 | 14 |
| 75 | O 61 | 0.0078 0.0134 0.0126 | 2.18 | 11.015 | 14 |
| 76 | O 67 | 0.0138 −0.0068 −0.0128 | 5.32 | 26.482 | 14 |
| 77 | O 67 | 0.0078 −0.0134 0.0126 | 2.48 | 12.477 | 14 |
| 78 | O 67 | 0.0078 0.0134 0.0126 | 2.66 | 13.377 | 14 |
| 79 | O 73 | 0.0138 −0.0068 −0.0128 | 1.74 | 8.799 | 14 |
| 80 | O 73 | 0.0078 −0.0134 0.0126 | 3.12 | 15.355 | 14 |
| 81 | O 73 | 0.0078 0.0134 0.0126 | 8.88 | 44.662 | 14 |
| 82 | O 79 | 0.0138 −0.0068 −0.0128 | 1.05 | 5.320 | 14 |
| 83 | O 79 | 0.0078 −0.0134 0.0126 | 8.88 | 44.744 | 40 |
| 84 | O 79 | 0.0078 0.0134 0.0126 | 3.13 | 15.362 | 14 |

## The run that the report quotes

```
DAV:   8    -0.849898283587E+03   -0.16976E-04   -0.46294E-03 11328   0.587E-01    0.183E-01
DAV:   9    -0.849898082732E+03    0.20085E-03   -0.87107E-04 11392   0.265E-01    0.898E-02
DAV:  10    -0.849898031265E+03    0.51467E-04   -0.16466E-04 11032   0.101E-01    0.567E-02
DAV:  11    -0.849898010244E+03    0.21021E-04   -0.43149E-05  9440   0.642E-02    0.356E-02
DAV:  12    -0.849897994583E+03    0.15660E-04   -0.17401E-05  6672   0.379E-02    0.147E-02
DAV:  13    -0.849897989041E+03    0.55428E-05   -0.69311E-06  5480   0.216E-02    0.426E-03
DAV:  14    -0.849897989465E+03   -0.42440E-06   -0.22846E-06  3968   0.167E-02
   1 F= -.84989799E+03 E0= -.84989799E+03  d E =-.413778E-43
```

```
  FREE ENERGIE OF THE ION-ELECTRON SYSTEM (eV)
  ---------------------------------------------------
  free  energy   TOTEN  =      -849.89798947 eV

  energy  without entropy=     -849.89798947  energy(sigma->0) =     -849.89798947
 POSITION                                       TOTAL-FORCE (eV/Angst)
 -----------------------------------------------------------------------------------
     -9.77008      0.00690     -6.87375        -0.018587     -0.027549     -0.007648
     -6.15167     -3.41184     -6.87296         0.001723      0.005547      0.000478
    -13.38849      3.42565     -6.87454         0.005413      0.011391      0.003712
     -6.15167      3.42565     -6.87296        -0.010152     -0.110336     -0.186056
     -9.42754      3.42565     -0.47445        -0.005075     -0.000791     -0.006538
     -5.80913      0.00690     -0.47366        -0.001681      0.002264      0.001304
    -10.63730      3.35583     -2.70249        -0.026768      0.032541     -0.014405
     -7.01889     -0.06292     -2.70170         0.000201     -0.001454      0.004872
     -7.36143      3.35583     -9.10101         0.062753     -0.031703     -0.052940
     -7.01889      6.77457     -2.70170        -0.003528     -0.000550     -0.002517
     -3.40048      3.35583     -2.70092         0.001887      0.000087      0.002218
     -6.67635      3.35583      3.69760         0.001049      0.002574     -0.000260
     -8.99937      3.48166     -5.90175        -0.004379      0.023496      0.031036
     -5.38095      0.06292     -5.90096         0.002858     -0.000832     -0.005294
     -8.65683      0.06292      0.49755         0.007219      0.001394      0.012665
     -1.42000      0.06292      0.49913         0.011786      0.015728      0.014223
     -8.65683      6.90041      0.49755        -0.006434     -0.009772     -0.003495
     -5.03841      3.48166      0.49834        -0.001920     -0.002121     -0.000707
     -8.13214     -0.00690    -10.07301         0.006650      0.004202     -0.000232
    -11.40802     -0.00690     -3.67449        -0.001505     -0.002045      0.000083
     -7.78960     -3.42565     -3.67370        -0.000779      0.001710     -0.002365
    -11.40802      6.83059     -3.67449        -0.000677     -0.039294      0.029440
     -7.78960      3.41184     -3.67370        -0.004198      0.002465      0.006997
     -4.17119     -0.00690     -3.67292         0.003101     -0.001779     -0.005492
    -13.05756      1.79521     -4.13818        -0.001188      0.003427      0.002643
     -9.43915     -1.62354     -4.13739         0.000273      0.000291      0.000522
     -5.82073     -5.04228     -4.13660         0.002862      0.001060      0.000393
     -9.43915      5.21395     -4.13739        -0.048647      0.012040      0.026619
     -5.82073      1.79521     -4.13660         0.003743     -0.003343      0.001270
     -9.09661      1.79521      2.26191         0.014348     -0.004713     -0.002759
    -10.90585      1.80215     -5.32900        -0.019191     -0.005959      0.019880
     -7.28744     -1.61659     -5.32821         0.005964      0.000323     -0.002411
     -3.66903     -5.03534     -5.32742         0.013314      0.003712      0.003028
     -7.28744      5.22090     -5.32821        -0.011014      0.004129      0.019095
     -3.66903      1.80215     -5.32742         0.006731     -0.000608     -0.003996
     -6.94490      1.80215      1.07109        -0.006403     -0.010443      0.012678
     -5.64950      1.61659     -8.52747         0.449056     -0.397188     -0.226331
     -8.92537      1.61659     -2.12895        -0.011503      0.008482      0.005965
     -5.30696     -1.80215     -2.12817         0.003565      0.002109     -0.004392
     -8.92537      8.45408     -2.12895         0.001584      0.000374     -0.000443
     -5.30696      5.03534     -2.12817         0.004003     -0.002979     -0.003859
     -1.68855      1.61659     -2.12738         0.002002      0.001584      0.000831
     -7.80121      1.62354     -7.33665         0.238119      0.164370     -0.161806
    -11.07708      1.62354     -0.93814         0.003720      0.005580     -0.005203
     -7.45867     -1.79521     -0.93735        -0.004425     -0.000602      0.007377
    -11.07708      8.46103     -0.93814         0.022209      0.006692     -0.009926
     -7.45867      5.04228     -0.93735        -0.014726     -0.007160      0.004416
     -3.84026      1.62354     -0.93656        -0.002562      0.000645      0.001839
    -11.95272      4.50038     -4.70835         0.001713      0.002561      0.028624
     -8.33431      1.08164     -4.70756         0.002783      0.000900      0.011124
     -4.71590     -2.33711     -4.70677        -0.003389      0.000316     -0.005917
     -4.37336      1.08164      1.69253        -0.005859     -0.002265     -0.007111
     -4.71590      4.50038     -4.70677         0.002746      0.001758      0.003756
     -7.99177      4.50038      1.69174        -0.004321     -0.001484     -0.006375
     -6.69637     -1.08164     -7.90682        -0.000332      0.002474     -0.005334
     -9.97225     -1.08164     -1.50830        -0.000339      0.000752      0.000177
    -10.31479      2.33711     -7.90761        -0.017410      0.003602     -0.009479
     -9.97225      5.75585     -1.50830        -0.020155      0.001647     -0.020049
     -6.35383      2.33711     -1.50751        -0.002334      0.000258     -0.000569
     -2.73542     -1.08164     -1.50673        -0.003708      0.005930     -0.013997
     -6.72986      2.51256     -7.98863        -0.915340      0.452424      0.771429
    -10.01951      2.51939     -1.57733         0.020999     -0.025601      0.024445
     -6.40110     -0.89936     -1.57654         0.005334     -0.001385     -0.005034
     -6.05856      2.51939      4.82276        -0.010601     -0.009147      0.006095
     -6.40110      5.93813     -1.57654         0.015774      0.025483      0.016039
     -2.78269      2.51939     -1.57575        -0.001700     -0.001457     -0.003482
    -11.99999      0.89936     -4.77738         0.017433      0.008801     -0.007519
     -8.38158     -2.51939     -4.77659         0.000139     -0.001540      0.002977
     -8.72412      0.89936    -11.17589        -0.020559     -0.011422     -0.009317
     -8.38158      4.31810     -4.77659         0.028454     -0.036251     -0.055818
     -4.76316      0.89936     -4.77580        -0.007128      0.004606      0.007044
     -8.03904      0.89936      1.62272        -0.019377      0.036901     -0.033710
    -11.17319      5.00401     -3.43313         0.174206     -0.013099     -0.127216
     -7.55478      1.58527     -3.43234         0.001529      0.001119     -0.020416
     -3.93637     -1.83348     -3.43155        -0.007737     -0.007362      0.026527
     -3.59383      1.58527      2.96775         0.011180      0.000250      0.013962
     -3.93637      5.00401     -3.43155        -0.012308     -0.005985     -0.000503
     -7.21224      5.00401      2.96697        -0.000815     -0.000442      0.000441
     -5.91684     -1.58527     -6.63160        -0.010504     -0.006804      0.011191
     -9.19272     -1.58527     -0.23308        -0.009973     -0.011737     -0.018984
     -9.53526      1.83348     -6.63238         0.124781      0.010155     -0.070463
     -9.19272      5.25222     -0.23308         0.020935      0.006237      0.017533
     -5.57430      1.83348     -0.23229         0.010399     -0.000664     -0.005811
     -5.91684      5.25222     -6.63160        -0.035307     -0.086530     -0.018772
 -----------------------------------------------------------------------------------
    total drift:                               -0.000289      0.000432     -0.006842
```

## Frequencies at the wave vectors that the supercell holds, in THz

(0.000, 0.500, 0.000): 2.40 3.44 3.55 3.89 4.22 4.90 5.30 5.73 6.73 6.90 7.47 7.86 7.95 9.01 9.20 9.69 10.03 10.56 10.77 11.25 11.69 12.29 12.75 13.46 14.02 14.67 16.21 16.83 18.30 18.55 19.37 19.84 28.23 29.05 29.60 30.16 30.71 30.76 31.51 31.94 33.94 35.52

(0.333, −0.167, 0.333): 2.50 3.01 3.58 3.96 4.47 4.95 5.68 5.80 6.22 6.71 7.51 7.71 8.55 8.91 9.35 9.57 9.93 10.40 10.83 11.38 11.84 12.27 12.94 13.19 14.18 14.54 16.06 17.18 18.14 18.61 19.40 19.65 28.36 28.71 29.77 30.34 30.69 30.82 31.64 31.87 34.17 35.31

(−0.333, −0.333, −0.333): 2.53 3.18 3.95 4.15 4.82 5.22 6.01 6.33 6.41 6.93 7.56 8.21 8.44 8.46 9.34 9.76 10.04 10.31 10.60 11.10 11.25 12.70 12.74 13.05 14.23 14.64 16.77 16.84 18.58 18.79 19.13 19.32 28.34 28.79 29.71 30.22 30.24 31.07 31.56 31.97 34.37 35.44

Further known sources of error: the phonons' missing dipole–dipole term.
